# A comparison of methods: Nb2V6SnO21

The nominal charges in Nb2V6SnO21 are Nb +5, V +5, Sn +2 and O -2.

VASP's OUTCAR for polymorph F1, relaxed in r2SCAN+D3(BJ)
  FREE ENERGIE OF THE ION-ELECTRON SYSTEM (eV)
  ---------------------------------------------------
  free  energy   TOTEN  =      -757.20281201 eV
  energy  without entropy=     -757.20281201  energy(sigma->0) =     -757.20281201
 Edisp (eV)   -5.99143
  in kB      -8.98408    -9.15001    -9.18385    -0.13292     0.01407    -0.11394
  external pressure =       -9.11 kB  Pullay stress =        0.00 kB
 VOLUME and BASIS-vectors are now :
 -----------------------------------------------------------------------------
  energy-cutoff  :      600.00
  volume of cell :      649.40
      direct lattice vectors                 reciprocal lattice vectors
     7.248635922 -0.003407955 -0.000830305     0.137942933 -0.024360032 -0.022744553
     1.534282265  8.685105964  0.003250662     0.000050990  0.115140908 -0.027446876
     2.134859711  2.457940958 10.315141607     0.000011087 -0.000038246  0.096951683
  length of vectors
     7.248636770  8.819586058 10.816711428     0.141911869  0.118367066  0.096951691

VASP's OUTCAR for polymorph F1, relaxed in r2SCAN+D4
  FREE ENERGIE OF THE ION-ELECTRON SYSTEM (eV)
  ---------------------------------------------------
  free  energy   TOTEN  =      -756.12700992 eV
  energy  without entropy=     -756.12700992  energy(sigma->0) =     -756.12700992
  Edisp (eV):   -4.90513
  in kB      -9.02953    -8.92812    -9.15034    -0.40200     0.08154    -0.28051
  external pressure =       -9.04 kB  Pullay stress =        0.00 kB
 VOLUME and BASIS-vectors are now :
 -----------------------------------------------------------------------------
  energy-cutoff  :      600.00
  volume of cell :      651.01
      direct lattice vectors                 reciprocal lattice vectors
     7.256465476 -0.006272148 -0.003216700     0.137777105 -0.024268917 -0.022686901
     1.532510531  8.695007828  0.005573163     0.000087229  0.115010761 -0.027478937
     2.132799194  2.463427818 10.317238659     0.000042909 -0.000069693  0.096932930
  length of vectors
     7.256468900  8.829030564 10.819552789     0.141725814  0.118247937  0.096932964

VASP's OUTCAR for polymorph F1, relaxed in r2SCAN+rVV10
  FREE ENERGIE OF THE ION-ELECTRON SYSTEM (eV)
  ---------------------------------------------------
  free  energy   TOTEN  =      -738.28443538 eV
  energy  without entropy=     -738.28443538  energy(sigma->0) =     -738.28443538
  in kB      -8.25506    -8.70866    -8.54678    -0.02969     0.00874    -0.04134
  external pressure =       -8.50 kB  Pullay stress =        0.00 kB
 VOLUME and BASIS-vectors are now :
 -----------------------------------------------------------------------------
  energy-cutoff  :      600.00
  volume of cell :      648.18
      direct lattice vectors                 reciprocal lattice vectors
     7.241072549 -0.017387104 -0.010763401     0.138007425 -0.024782695 -0.022978087
     1.557603958  8.676399148 -0.002769686     0.000235878  0.115204090 -0.027412929
     2.156187295  2.448665840 10.309183752     0.000144151  0.000005076  0.096969535
  length of vectors
     7.241101423  8.815102946 10.813157618     0.142085270  0.118420888  0.096969642

VASP's OUTCAR for polymorph F2, relaxed in r2SCAN+D3(BJ)
  FREE ENERGIE OF THE ION-ELECTRON SYSTEM (eV)
  ---------------------------------------------------
  free  energy   TOTEN  =      -756.23299069 eV
  energy  without entropy=     -756.23299069  energy(sigma->0) =     -756.23299069
 Edisp (eV)   -4.59337
  in kB      -7.28761    -7.40251    -7.41915    -0.00998     0.05325    -0.02745
  external pressure =       -7.37 kB  Pullay stress =        0.00 kB
 VOLUME and BASIS-vectors are now :
 -----------------------------------------------------------------------------
  energy-cutoff  :      600.00
  volume of cell :      854.14
      direct lattice vectors                 reciprocal lattice vectors
     9.389573112  0.000281085  0.001418192     0.106501437 -0.039979780  0.005785883
     3.421152651  9.113466242 -0.000570883     0.000002183  0.109724647 -0.036200169
     0.693918761  3.293025325  9.981377505    -0.000015132  0.000011956  0.100183680
  length of vectors
     9.389573223  9.734451846 10.533443688     0.113905291  0.115541985  0.100183682

VASP's OUTCAR for polymorph F2, relaxed in r2SCAN+D4
  FREE ENERGIE OF THE ION-ELECTRON SYSTEM (eV)
  ---------------------------------------------------
  free  energy   TOTEN  =      -755.51547578 eV
  energy  without entropy=     -755.51547578  energy(sigma->0) =     -755.51547578
  Edisp (eV):   -3.86753
  in kB      -6.82766    -6.88557    -6.79366    -0.11506    -0.02340    -0.16919
  external pressure =       -6.84 kB  Pullay stress =        0.00 kB
 VOLUME and BASIS-vectors are now :
 -----------------------------------------------------------------------------
  energy-cutoff  :      600.00
  volume of cell :      855.92
      direct lattice vectors                 reciprocal lattice vectors
     9.401600296  0.000536504  0.001960018     0.106365946 -0.039983260  0.005788699
     3.425782671  9.113868520  0.002687587     0.000001287  0.109733085 -0.036208954
     0.695471553  3.296506613  9.990256291    -0.000020869 -0.000021676  0.100106137
  length of vectors
     9.401600516  9.736456929 10.543047818     0.113779983  0.115552751  0.100106142

VASP's OUTCAR for polymorph F2, relaxed in r2SCAN+rVV10
  FREE ENERGIE OF THE ION-ELECTRON SYSTEM (eV)
  ---------------------------------------------------
  free  energy   TOTEN  =      -736.70650166 eV
  energy  without entropy=     -736.70650166  energy(sigma->0) =     -736.70650166
  in kB      -6.03195    -5.96462    -5.97251    -0.03305    -0.08498    -0.04396
  external pressure =       -5.99 kB  Pullay stress =        0.00 kB
 VOLUME and BASIS-vectors are now :
 -----------------------------------------------------------------------------
  energy-cutoff  :      600.00
  volume of cell :      851.90
      direct lattice vectors                 reciprocal lattice vectors
     9.376205529  0.001034015  0.000510938     0.106657043 -0.039975011  0.005833683
     3.415004897  9.111049642 -0.003429969    -0.000010125  0.109746972 -0.036289562
     0.690418841  3.297257454  9.971380473    -0.000005469  0.000039799  0.100274235
  length of vectors
     9.376205600  9.730030616 10.525065959     0.114051559  0.115591220  0.100274243

VASP's OUTCAR for polymorph S2389, relaxed in r2SCAN+D3(BJ)
  FREE ENERGIE OF THE ION-ELECTRON SYSTEM (eV)
  ---------------------------------------------------
  free  energy   TOTEN  =      -757.32893576 eV
  energy  without entropy=     -757.32893576  energy(sigma->0) =     -757.32893576
 Edisp (eV)   -4.77595
  in kB      -7.63639    -7.78213    -7.62111    -0.05614     0.10947    -0.00776
  external pressure =       -7.68 kB  Pullay stress =        0.00 kB
 VOLUME and BASIS-vectors are now :
 -----------------------------------------------------------------------------
  energy-cutoff  :      600.00
  volume of cell :      814.19
      direct lattice vectors                 reciprocal lattice vectors
     9.355954105 -0.003888712  0.003538014     0.106884598 -0.042452788 -0.048750161
     3.564636054  8.989929672 -0.013187429     0.000041844  0.111236013  0.011609225
     4.013906795 -1.011948246  9.681708212    -0.000039002  0.000167028  0.103321186
  length of vectors
     9.355955582  9.670865505 10.529528048     0.124912508  0.111840183  0.103321328

VASP's OUTCAR for polymorph S2389, relaxed in r2SCAN+D4
  FREE ENERGIE OF THE ION-ELECTRON SYSTEM (eV)
  ---------------------------------------------------
  free  energy   TOTEN  =      -756.64051173 eV
  energy  without entropy=     -756.64051173  energy(sigma->0) =     -756.64051173
  Edisp (eV):   -4.08339
  in kB      -7.18117    -7.17909    -7.02453    -0.03339     0.09290    -0.00153
  external pressure =       -7.13 kB  Pullay stress =        0.00 kB
 VOLUME and BASIS-vectors are now :
 -----------------------------------------------------------------------------
  energy-cutoff  :      600.00
  volume of cell :      815.23
      direct lattice vectors                 reciprocal lattice vectors
     9.355674786 -0.004673491  0.005516806     0.106894541 -0.042451638 -0.048752518
     3.563776427  8.993491690 -0.017234242     0.000048671  0.111194573  0.011658244
     4.015913395 -1.017877645  9.691597744    -0.000060762  0.000221899  0.103230644
  length of vectors
     9.355677580  9.673866456 10.539957406     0.124921545  0.111804070  0.103230901

VASP's OUTCAR for polymorph S2389, relaxed in r2SCAN+rVV10
  FREE ENERGIE OF THE ION-ELECTRON SYSTEM (eV)
  ---------------------------------------------------
  free  energy   TOTEN  =      -737.89999100 eV
  energy  without entropy=     -737.89999100  energy(sigma->0) =     -737.89999100
  in kB      -6.75642    -6.75524    -6.61514     0.07801    -0.04642     0.02592
  external pressure =       -6.71 kB  Pullay stress =        0.00 kB
 VOLUME and BASIS-vectors are now :
 -----------------------------------------------------------------------------
  energy-cutoff  :      600.00
  volume of cell :      810.86
      direct lattice vectors                 reciprocal lattice vectors
     9.353887862  0.006149851 -0.002427966     0.106922593 -0.042358121 -0.048829209
     3.561680881  8.978568971  0.010420857    -0.000070226  0.111390723  0.011595347
     4.012123238 -1.002531783  9.655122173     0.000026964 -0.000130877  0.103547174
  length of vectors
     9.353890199  9.659212186 10.503503560     0.124943759  0.111992634  0.103547260

VASP's OUTCAR for polymorph S2585, relaxed in r2SCAN+D3(BJ)
  FREE ENERGIE OF THE ION-ELECTRON SYSTEM (eV)
  ---------------------------------------------------
  free  energy   TOTEN  =      -756.09317176 eV
  energy  without entropy=     -756.09317176  energy(sigma->0) =     -756.09317176
 Edisp (eV)   -5.13570
  in kB      -8.47040    -8.45681    -8.59030     0.01285     0.05940     0.00290
  external pressure =       -8.51 kB  Pullay stress =        0.00 kB
 VOLUME and BASIS-vectors are now :
 -----------------------------------------------------------------------------
  energy-cutoff  :      600.00
  volume of cell :      757.49
      direct lattice vectors                 reciprocal lattice vectors
     8.264504343 -0.003067085  0.037788987     0.121164216 -0.051473281 -0.040225113
     3.961040377  9.325009383 -0.001304408     0.000048491  0.107217634 -0.001902931
     3.341113495  0.173173849  9.842348199    -0.000465195  0.000211838  0.101755959
  length of vectors
     8.264591305 10.131418586 10.395424312     0.137652918  0.107234530  0.101757243

VASP's OUTCAR for polymorph S2585, relaxed in r2SCAN+D4
  FREE ENERGIE OF THE ION-ELECTRON SYSTEM (eV)
  ---------------------------------------------------
  free  energy   TOTEN  =      -755.28874916 eV
  energy  without entropy=     -755.28874916  energy(sigma->0) =     -755.28874916
  Edisp (eV):   -4.30454
  in kB      -9.17184    -9.14882    -9.02114     0.03888    -0.00084    -0.01968
  external pressure =       -9.11 kB  Pullay stress =        0.00 kB
 VOLUME and BASIS-vectors are now :
 -----------------------------------------------------------------------------
  energy-cutoff  :      600.00
  volume of cell :      761.39
      direct lattice vectors                 reciprocal lattice vectors
     8.294493355 -0.007432296  0.053355936     0.120775960 -0.051394513 -0.040433714
     3.970478204  9.328474864  0.002619075     0.000107986  0.107153220 -0.001860971
     3.371609743  0.167805378  9.857742214    -0.000653740  0.000249708  0.101662453
  length of vectors
     8.294668294 10.138301008 10.419740518     0.137343051  0.107169433  0.101664861

VASP's OUTCAR for polymorph S2585, relaxed in r2SCAN+rVV10
  FREE ENERGIE OF THE ION-ELECTRON SYSTEM (eV)
  ---------------------------------------------------
  free  energy   TOTEN  =      -736.82877111 eV
  energy  without entropy=     -736.82877111  energy(sigma->0) =     -736.82877111
  in kB      -7.81456    -7.75116    -8.05495     0.29029     0.00703     0.04483
  external pressure =       -7.87 kB  Pullay stress =        0.00 kB
 VOLUME and BASIS-vectors are now :
 -----------------------------------------------------------------------------
  energy-cutoff  :      600.00
  volume of cell :      751.70
      direct lattice vectors                 reciprocal lattice vectors
     8.212180690 -0.008775430  0.006415152     0.121745904 -0.051680647 -0.039419635
     3.949367282  9.304414934 -0.000986679     0.000116491  0.107426184 -0.002172349
     3.267601521  0.195352828  9.835736378    -0.000079395  0.000044484  0.101695562
  length of vectors
     8.212187884 10.107899889 10.366151288     0.138010370  0.107448209  0.101695603

VASP's OUTCAR for V3O7, relaxed in r2SCAN+D3(BJ)
  FREE ENERGIE OF THE ION-ELECTRON SYSTEM (eV)
  ---------------------------------------------------
  free  energy   TOTEN  =      -699.72070785 eV
  energy  without entropy=     -699.72070785  energy(sigma->0) =     -699.72070785
 Edisp (eV)   -5.07706
  in kB     -10.35514   -11.36718   -10.59342     0.00000     0.00000    -0.16657
  external pressure =      -10.77 kB  Pullay stress =        0.00 kB
 VOLUME and BASIS-vectors are now :
 -----------------------------------------------------------------------------
  energy-cutoff  :      600.00
  volume of cell :      720.32
      direct lattice vectors                 reciprocal lattice vectors
     0.000000000 -3.648644791  0.000000000    -0.045682335 -0.274074364 -0.005119143
   -10.943454700  1.824322396 -0.015126999    -0.091364670 -0.000000000 -0.010238286
     2.021260797  0.000000000-18.037376805     0.000076623  0.000000000 -0.055431848
  length of vectors
     3.648644791 11.094484296 18.150274301     0.277902570  0.091936529  0.055431901

VASP's OUTCAR for V3O7, relaxed in r2SCAN+D4
  FREE ENERGIE OF THE ION-ELECTRON SYSTEM (eV)
  ---------------------------------------------------
  free  energy   TOTEN  =      -698.88218291 eV
  energy  without entropy=     -698.88218291  energy(sigma->0) =     -698.88218291
  Edisp (eV):   -4.22658
  in kB     -10.23469   -11.50121   -10.65972     0.00000     0.00000    -0.12838
  external pressure =      -10.80 kB  Pullay stress =        0.00 kB
 VOLUME and BASIS-vectors are now :
 -----------------------------------------------------------------------------
  energy-cutoff  :      600.00
  volume of cell :      722.26
      direct lattice vectors                 reciprocal lattice vectors
     0.000000000 -3.648722440  0.000000000    -0.045606400 -0.274068531 -0.005080076
   -10.960790127  1.824361220 -0.023192712    -0.091212800 -0.000000000 -0.010160152
     2.011185348  0.000000000-18.055422814     0.000117165  0.000000000 -0.055371972
  length of vectors
     3.648722440 11.111604383 18.167090012     0.277883628  0.091776923  0.055372096

VASP's OUTCAR for V3O7, relaxed in r2SCAN+rVV10
  FREE ENERGIE OF THE ION-ELECTRON SYSTEM (eV)
  ---------------------------------------------------
  free  energy   TOTEN  =      -680.43414388 eV
  energy  without entropy=     -680.43414388  energy(sigma->0) =     -680.43414388
  in kB     -10.01820   -11.01699   -10.13406     0.00000    -0.00000     0.27643
  external pressure =      -10.39 kB  Pullay stress =        0.00 kB
 VOLUME and BASIS-vectors are now :
 -----------------------------------------------------------------------------
  energy-cutoff  :      600.00
  volume of cell :      718.15
      direct lattice vectors                 reciprocal lattice vectors
     0.000000000 -3.648412844 -0.000000000    -0.045828094 -0.274091788 -0.004862308
   -10.918524944  1.824206422  0.077162888    -0.091656188  0.000000000 -0.009724617
     1.914175028 -0.000000000-18.041429642    -0.000392012  0.000000000 -0.055469572
  length of vectors
     3.648412844 11.070134151 18.142691354     0.277939138  0.092170630  0.055470957

VASP's OUTCAR for Nb2O5, relaxed in r2SCAN+D3(BJ)
  FREE ENERGIE OF THE ION-ELECTRON SYSTEM (eV)
  ---------------------------------------------------
  free  energy   TOTEN  =      -206.79219030 eV
  energy  without entropy=     -206.79219030  energy(sigma->0) =     -206.79219030
 Edisp (eV)   -1.44544
  in kB      -5.89308    -5.62597    -5.69524    -0.00000    -0.00000    -0.00979
  external pressure =       -5.74 kB  Pullay stress =        0.00 kB
 VOLUME and BASIS-vectors are now :
 -----------------------------------------------------------------------------
  energy-cutoff  :      600.00
  volume of cell :      167.09
      direct lattice vectors                 reciprocal lattice vectors
     0.000000000  4.874773952  0.000000000     0.078267141  0.205137717  0.020977922
    -1.438140605  0.000000000  5.365600853    -0.000279707 -0.000000000  0.186297447
     6.385807157 -2.437386976  0.009587665     0.156534282 -0.000000000  0.041955843
  length of vectors
     4.874773952  5.554990631  6.835164975     0.220561333  0.186297657  0.162059478

VASP's OUTCAR for Nb2O5, relaxed in r2SCAN+D4
  FREE ENERGIE OF THE ION-ELECTRON SYSTEM (eV)
  ---------------------------------------------------
  free  energy   TOTEN  =      -206.44281532 eV
  energy  without entropy=     -206.44281532  energy(sigma->0) =     -206.44281532
  Edisp (eV):   -1.09293
  in kB      -5.50191    -5.37731    -5.58707     0.00000    -0.00000     0.07660
  external pressure =       -5.49 kB  Pullay stress =        0.00 kB
 VOLUME and BASIS-vectors are now :
 -----------------------------------------------------------------------------
  energy-cutoff  :      600.00
  volume of cell :      167.53
      direct lattice vectors                 reciprocal lattice vectors
     0.000000000  4.879892095  0.000000000     0.078233306  0.204922564  0.020909249
    -1.435618334  0.000000000  5.371458663    -0.000381251 -0.000000000  0.186067274
     6.387641789 -2.439946047  0.013088262     0.156466612 -0.000000000  0.041818499
  length of vectors
     4.879892095  5.559997138  6.837797573     0.220342697  0.186067664  0.161958598

VASP's OUTCAR for Nb2O5, relaxed in r2SCAN+rVV10
  FREE ENERGIE OF THE ION-ELECTRON SYSTEM (eV)
  ---------------------------------------------------
  free  energy   TOTEN  =      -202.52118018 eV
  energy  without entropy=     -202.52118018  energy(sigma->0) =     -202.52118018
  in kB      -5.85588    -5.58987    -5.65574     0.00000     0.00000    -0.11177
  external pressure =       -5.70 kB  Pullay stress =        0.00 kB
 VOLUME and BASIS-vectors are now :
 -----------------------------------------------------------------------------
  energy-cutoff  :      600.00
  volume of cell :      166.73
      direct lattice vectors                 reciprocal lattice vectors
    -0.000000000  4.873812534 -0.000000000     0.078293803  0.205178183  0.021201457
    -1.450607563 -0.000000000  5.356876205    -0.000162797  0.000000000  0.186631874
     6.384693376 -2.436906267  0.005569306     0.156587605  0.000000000  0.042402915
  length of vectors
     4.873812534  5.549809454  6.833948542     0.220629799  0.186631945  0.162227264

VASP's OUTCAR for SnO2, relaxed in r2SCAN+D3(BJ)
  FREE ENERGIE OF THE ION-ELECTRON SYSTEM (eV)
  ---------------------------------------------------
  free  energy   TOTEN  =       -85.40254931 eV
  energy  without entropy=      -85.40254931  energy(sigma->0) =      -85.40254931
 Edisp (eV)   -0.62669
  in kB      -2.44600    -2.44600    -2.61170     0.00000     0.00000     0.00000
  external pressure =       -2.50 kB  Pullay stress =        0.00 kB
 VOLUME and BASIS-vectors are now :
 -----------------------------------------------------------------------------
  energy-cutoff  :      600.00
  volume of cell :       72.13
      direct lattice vectors                 reciprocal lattice vectors
     0.000000000  0.000000000  3.198048578     0.000000000  0.000000000  0.312690685
     4.749245610  0.000000000  0.000000000     0.210559757  0.000000000  0.000000000
     0.000000000  4.749245610  0.000000000     0.000000000  0.210559757  0.000000000
  length of vectors
     3.198048578  4.749245610  4.749245610     0.312690685  0.210559757  0.210559757

VASP's OUTCAR for SnO2, relaxed in r2SCAN+D4
  FREE ENERGIE OF THE ION-ELECTRON SYSTEM (eV)
  ---------------------------------------------------
  free  energy   TOTEN  =       -85.37565828 eV
  energy  without entropy=      -85.37565828  energy(sigma->0) =      -85.37565828
  Edisp (eV):   -0.59931
  in kB      -2.47931    -2.47931    -2.66465     0.00000     0.00000     0.00000
  external pressure =       -2.54 kB  Pullay stress =        0.00 kB
 VOLUME and BASIS-vectors are now :
 -----------------------------------------------------------------------------
  energy-cutoff  :      600.00
  volume of cell :       72.18
      direct lattice vectors                 reciprocal lattice vectors
     0.000000000  0.000000000  3.198610123     0.000000000  0.000000000  0.312635789
     4.750432220  0.000000000  0.000000000     0.210507161  0.000000000  0.000000000
     0.000000000  4.750432220  0.000000000     0.000000000  0.210507161  0.000000000
  length of vectors
     3.198610123  4.750432220  4.750432220     0.312635789  0.210507161  0.210507161

VASP's OUTCAR for SnO2, relaxed in r2SCAN+rVV10
  FREE ENERGIE OF THE ION-ELECTRON SYSTEM (eV)
  ---------------------------------------------------
  free  energy   TOTEN  =       -83.34047019 eV
  energy  without entropy=      -83.34047019  energy(sigma->0) =      -83.34047019
  in kB      -1.64523    -1.64523    -1.66626     0.00000     0.00000     0.00000
  external pressure =       -1.65 kB  Pullay stress =        0.00 kB
 VOLUME and BASIS-vectors are now :
 -----------------------------------------------------------------------------
  energy-cutoff  :      600.00
  volume of cell :       72.13
      direct lattice vectors                 reciprocal lattice vectors
     0.000000000  0.000000000  3.200588735     0.000000000  0.000000000  0.312442517
     4.747251785  0.000000000  0.000000000     0.210648191  0.000000000  0.000000000
     0.000000000  4.747251785  0.000000000     0.000000000  0.210648191  0.000000000
  length of vectors
     3.200588735  4.747251785  4.747251785     0.312442517  0.210648191  0.210648191

VASP's OUTCAR for V4O9, relaxed in r2SCAN+D3(BJ)
  FREE ENERGIE OF THE ION-ELECTRON SYSTEM (eV)
  ---------------------------------------------------
  free  energy   TOTEN  =      -612.39025439 eV
  energy  without entropy=     -612.36206222  energy(sigma->0) =     -612.37615830
 Edisp (eV)   -4.73121
  in kB     -10.55993   -10.47689   -11.20438     0.00000     0.00000     0.00000
  external pressure =      -10.75 kB  Pullay stress =        0.00 kB
 VOLUME and BASIS-vectors are now :
 -----------------------------------------------------------------------------
  energy-cutoff  :      600.00
  volume of cell :      594.13
      direct lattice vectors                 reciprocal lattice vectors
     0.000000000  3.619567023  0.000000000     0.000000000  0.276276138  0.000000000
     0.000000000  0.000000000  9.356059826     0.000000000  0.000000000  0.106882600
    17.544092285  0.000000000  0.000000000     0.056999244  0.000000000  0.000000000
  length of vectors
     3.619567023  9.356059826 17.544092285     0.276276138  0.106882600  0.056999244

VASP's OUTCAR for V4O9, relaxed in r2SCAN+D4
  FREE ENERGIE OF THE ION-ELECTRON SYSTEM (eV)
  ---------------------------------------------------
  free  energy   TOTEN  =      -611.52771102 eV
  energy  without entropy=     -611.49974784  energy(sigma->0) =     -611.51372943
  Edisp (eV):   -3.86509
  in kB     -10.46729    -9.80236   -11.46367     0.00000     0.00000     0.00000
  external pressure =      -10.58 kB  Pullay stress =        0.00 kB
 VOLUME and BASIS-vectors are now :
 -----------------------------------------------------------------------------
  energy-cutoff  :      600.00
  volume of cell :      594.67
      direct lattice vectors                 reciprocal lattice vectors
     0.000000000  3.619150533  0.000000000     0.000000000  0.276307932  0.000000000
     0.000000000  0.000000000  9.364666846     0.000000000  0.000000000  0.106784365
    17.546096707  0.000000000  0.000000000     0.056992733  0.000000000  0.000000000
  length of vectors
     3.619150533  9.364666846 17.546096707     0.276307932  0.106784365  0.056992733

VASP's OUTCAR for V4O9, relaxed in r2SCAN+rVV10
  FREE ENERGIE OF THE ION-ELECTRON SYSTEM (eV)
  ---------------------------------------------------
  free  energy   TOTEN  =      -595.63007301 eV
  energy  without entropy=     -595.60152441  energy(sigma->0) =     -595.61579871
  in kB     -10.94152   -10.43764   -11.43049     0.00000     0.00000     0.00000
  external pressure =      -10.94 kB  Pullay stress =        0.00 kB
 VOLUME and BASIS-vectors are now :
 -----------------------------------------------------------------------------
  energy-cutoff  :      600.00
  volume of cell :      593.23
      direct lattice vectors                 reciprocal lattice vectors
     0.000000000  3.620498195  0.000000000     0.000000000  0.276205082  0.000000000
     0.000000000  0.000000000  9.349798700     0.000000000  0.000000000  0.106954174
    17.524830869  0.000000000  0.000000000     0.057061892  0.000000000  0.000000000
  length of vectors
     3.620498195  9.349798700 17.524830869     0.276205082  0.106954174  0.057061892

VASP's OUTCAR for NbVO5, relaxed in r2SCAN+D3(BJ)
  FREE ENERGIE OF THE ION-ELECTRON SYSTEM (eV)
  ---------------------------------------------------
  free  energy   TOTEN  =      -183.96339488 eV
  energy  without entropy=     -183.96339488  energy(sigma->0) =     -183.96339488
 Edisp (eV)   -1.18826
  in kB      -6.35888    -6.35888    -6.91122    -0.00011    -0.00000     0.00000
  external pressure =       -6.54 kB  Pullay stress =        0.00 kB
 VOLUME and BASIS-vectors are now :
 -----------------------------------------------------------------------------
  energy-cutoff  :      600.00
  volume of cell :      180.65
      direct lattice vectors                 reciprocal lattice vectors
     0.000000000  0.000000000  4.071576902     0.000000000  0.000000000  0.245605087
     6.661048691  0.000000000  0.000000000     0.150126511  0.000000000  0.000000000
     0.000000000  6.661048691  0.000000000     0.000000000  0.150126511  0.000000000
  length of vectors
     4.071576902  6.661048691  6.661048691     0.245605087  0.150126511  0.150126511

VASP's OUTCAR for NbVO5, relaxed in r2SCAN+D4
  FREE ENERGIE OF THE ION-ELECTRON SYSTEM (eV)
  ---------------------------------------------------
  free  energy   TOTEN  =      -183.75599089 eV
  energy  without entropy=     -183.75599089  energy(sigma->0) =     -183.75599089
  Edisp (eV):   -0.97629
  in kB      -6.60565    -6.60565    -7.06476    -0.00011     0.00000     0.00000
  external pressure =       -6.76 kB  Pullay stress =        0.00 kB
 VOLUME and BASIS-vectors are now :
 -----------------------------------------------------------------------------
  energy-cutoff  :      600.00
  volume of cell :      181.47
      direct lattice vectors                 reciprocal lattice vectors
     0.000000000  0.000000000  4.076744601     0.000000000  0.000000000  0.245293757
     6.671759758  0.000000000  0.000000000     0.149885493  0.000000000  0.000000000
     0.000000000  6.671759758  0.000000000     0.000000000  0.149885493  0.000000000
  length of vectors
     4.076744601  6.671759758  6.671759758     0.245293757  0.149885493  0.149885493

VASP's OUTCAR for NbVO5, relaxed in r2SCAN+rVV10
  FREE ENERGIE OF THE ION-ELECTRON SYSTEM (eV)
  ---------------------------------------------------
  free  energy   TOTEN  =      -179.57892094 eV
  energy  without entropy=     -179.57892094  energy(sigma->0) =     -179.57892094
  in kB      -6.81715    -6.81715    -7.15551    -0.00006    -0.00000     0.00000
  external pressure =       -6.93 kB  Pullay stress =        0.00 kB
 VOLUME and BASIS-vectors are now :
 -----------------------------------------------------------------------------
  energy-cutoff  :      600.00
  volume of cell :      178.93
      direct lattice vectors                 reciprocal lattice vectors
     0.000000000  0.000000000  4.064046177     0.000000000  0.000000000  0.246060196
     6.635348016  0.000000000  0.000000000     0.150707996  0.000000000  0.000000000
     0.000000000  6.635348016  0.000000000     0.000000000  0.150707996  0.000000000
  length of vectors
     4.064046177  6.635348016  6.635348016     0.246060196  0.150707996  0.150707996
